# A comparison of methods: Ce3Sc5Al8O24

The nominal charges in Ce3Sc5Al8O24 are Ce +3, Sc +3, Al +3 and O -2.

VASP's OUTCAR for polymorph F1, relaxed in r2SCAN+D3(BJ)
  FREE ENERGIE OF THE ION-ELECTRON SYSTEM (eV)
  ---------------------------------------------------
  free  energy   TOTEN  =      -504.95981355 eV
  energy  without entropy=     -504.95981355  energy(sigma->0) =     -504.95981355
 Edisp (eV)   -4.16314
  in kB      -4.24095    -4.17817    -4.29192    -0.14140     0.09080    -0.05343
  external pressure =       -4.24 kB  Pullay stress =        0.00 kB
 VOLUME and BASIS-vectors are now :
 -----------------------------------------------------------------------------
  energy-cutoff  :      600.00
  volume of cell :      480.81
      direct lattice vectors                 reciprocal lattice vectors
     6.741130171 -0.000097367  0.002519274     0.148334081  0.006442229  0.024323422
    -0.343197511  7.914232340 -0.003182495    -0.000008361  0.126365240  0.027256007
    -1.393407001 -1.944006824  9.012444101    -0.000041467  0.000042822  0.110960518
  length of vectors
     6.741130643  7.921670795  9.324424609     0.150453085  0.129271281  0.110960534

VASP's OUTCAR for polymorph F1, relaxed in r2SCAN+D4
  FREE ENERGIE OF THE ION-ELECTRON SYSTEM (eV)
  ---------------------------------------------------
  free  energy   TOTEN  =      -504.37021165 eV
  energy  without entropy=     -504.37021165  energy(sigma->0) =     -504.37021165
  Edisp (eV):   -3.56661
  in kB      -4.33695    -4.33057    -4.35340    -0.23982     0.15810    -0.12014
  external pressure =       -4.34 kB  Pullay stress =        0.00 kB
 VOLUME and BASIS-vectors are now :
 -----------------------------------------------------------------------------
  energy-cutoff  :      600.00
  volume of cell :      481.76
      direct lattice vectors                 reciprocal lattice vectors
     6.745170717 -0.001789688  0.007484110     0.148229085  0.006479981  0.024200160
    -0.345390053  7.920187401 -0.005198886     0.000003251  0.126277679  0.027266569
    -1.387118388 -1.947103881  9.017646205    -0.000123019  0.000067424  0.110889318
  length of vectors
     6.745175106  7.927716555  9.329161485     0.150331299  0.129187917  0.110889407

VASP's OUTCAR for polymorph F3, relaxed in r2SCAN+D3(BJ)
  FREE ENERGIE OF THE ION-ELECTRON SYSTEM (eV)
  ---------------------------------------------------
  free  energy   TOTEN  =      -506.56512372 eV
  energy  without entropy=     -506.56512372  energy(sigma->0) =     -506.56512372
 Edisp (eV)   -5.04711
  in kB      -5.16013    -5.55736    -4.85356    -0.20150     0.95972    -0.42132
  external pressure =       -5.19 kB  Pullay stress =        0.00 kB
 VOLUME and BASIS-vectors are now :
 -----------------------------------------------------------------------------
  energy-cutoff  :      600.00
  volume of cell :      397.07
      direct lattice vectors                 reciprocal lattice vectors
     7.247274454 -0.000574977 -0.000207302     0.137982899 -0.000089226 -0.000032247
     0.004775812  7.385715026 -0.000649147     0.000010739  0.135396488 -0.000108260
     0.001737492  0.005931352  7.418310462     0.000003857  0.000011846  0.134801574
  length of vectors
     7.247274479  7.385716598  7.418313037     0.137982932  0.135396532  0.134801574

VASP's OUTCAR for polymorph F3, relaxed in r2SCAN+D4
  FREE ENERGIE OF THE ION-ELECTRON SYSTEM (eV)
  ---------------------------------------------------
  free  energy   TOTEN  =      -505.68657384 eV
  energy  without entropy=     -505.68657384  energy(sigma->0) =     -505.68657384
  Edisp (eV):   -4.15736
  in kB      -5.33730    -5.60999    -5.03325    -0.26832     0.88200    -0.39910
  external pressure =       -5.33 kB  Pullay stress =        0.00 kB
 VOLUME and BASIS-vectors are now :
 -----------------------------------------------------------------------------
  energy-cutoff  :      600.00
  volume of cell :      398.03
      direct lattice vectors                 reciprocal lattice vectors
     7.251480511 -0.000401660 -0.000380915     0.137902867 -0.000092435 -0.000028920
     0.004955531  7.393258037 -0.000381033     0.000007486  0.135258355 -0.000113094
     0.001561097  0.006207542  7.424201900     0.000007076  0.000006937  0.134694605
  length of vectors
     7.251480533  7.393259708  7.424204659     0.137902901  0.135258402  0.134694606

VASP's OUTCAR for Al2O3, relaxed in r2SCAN+D3(BJ)
  FREE ENERGIE OF THE ION-ELECTRON SYSTEM (eV)
  ---------------------------------------------------
  free  energy   TOTEN  =       -97.45329276 eV
  energy  without entropy=      -97.45329276  energy(sigma->0) =      -97.45329276
 Edisp (eV)   -1.12907
  in kB      -2.10666    -2.10666    -2.15919     0.00000     0.00000     0.00000
  external pressure =       -2.12 kB  Pullay stress =        0.00 kB
 VOLUME and BASIS-vectors are now :
 -----------------------------------------------------------------------------
  energy-cutoff  :      600.00
  volume of cell :       84.09
      direct lattice vectors                 reciprocal lattice vectors
    -4.743302638  0.000000000  0.000000000    -0.210823571 -0.121719045  0.154469385
     2.371651319 -4.107820582 -0.000000000     0.000000000 -0.243438091  0.077234692
     2.371651319  1.369273527  4.315849821     0.000000000  0.000000000  0.231704077
  length of vectors
     4.743302638  4.743302638  5.111379427     0.288310414  0.255396362  0.231704077

VASP's OUTCAR for Al2O3, relaxed in r2SCAN+D4
  FREE ENERGIE OF THE ION-ELECTRON SYSTEM (eV)
  ---------------------------------------------------
  free  energy   TOTEN  =       -97.36497796 eV
  energy  without entropy=      -97.36497796  energy(sigma->0) =      -97.36497796
  Edisp (eV):   -1.03936
  in kB      -2.10287    -2.10287    -2.16619    -0.00000     0.00000     0.00000
  external pressure =       -2.12 kB  Pullay stress =        0.00 kB
 VOLUME and BASIS-vectors are now :
 -----------------------------------------------------------------------------
  energy-cutoff  :      600.00
  volume of cell :       84.21
      direct lattice vectors                 reciprocal lattice vectors
    -4.745369619  0.000000000  0.000000000    -0.210731741 -0.121666027  0.154395241
     2.372684810 -4.109610641 -0.000000000     0.000000000 -0.243332054  0.077197621
     2.372684810  1.369870214  4.317922378     0.000000000  0.000000000  0.231592862
  length of vectors
     4.745369619  4.745369619  5.113768794     0.288181157  0.255284080  0.231592862

VASP's OUTCAR for Sc2O3, relaxed in r2SCAN+D3(BJ)
  FREE ENERGIE OF THE ION-ELECTRON SYSTEM (eV)
  ---------------------------------------------------
  free  energy   TOTEN  =      -525.53675422 eV
  energy  without entropy=     -525.53675422  energy(sigma->0) =     -525.53675422
 Edisp (eV)   -4.73861
  in kB      -8.74843    -8.74843    -8.74843    -0.00000     0.00000    -0.00000
  external pressure =       -8.75 kB  Pullay stress =        0.00 kB
 VOLUME and BASIS-vectors are now :
 -----------------------------------------------------------------------------
  energy-cutoff  :      600.00
  volume of cell :      471.03
      direct lattice vectors                 reciprocal lattice vectors
    -4.901498204  4.901498204  4.901498204    -0.000000000  0.102009626  0.102009626
     4.901498204 -4.901498204  4.901498204     0.102009626  0.000000000  0.102009626
     4.901498204  4.901498204 -4.901498204     0.102009626  0.102009626  0.000000000
  length of vectors
     8.489643923  8.489643923  8.489643923     0.144263397  0.144263397  0.144263397

VASP's OUTCAR for Sc2O3, relaxed in r2SCAN+D4
  FREE ENERGIE OF THE ION-ELECTRON SYSTEM (eV)
  ---------------------------------------------------
  free  energy   TOTEN  =      -524.76758991 eV
  energy  without entropy=     -524.76758991  energy(sigma->0) =     -524.76758991
  Edisp (eV):   -3.96454
  in kB      -8.79373    -8.79373    -8.79373    -0.00000     0.00000    -0.00000
  external pressure =       -8.79 kB  Pullay stress =        0.00 kB
 VOLUME and BASIS-vectors are now :
 -----------------------------------------------------------------------------
  energy-cutoff  :      600.00
  volume of cell :      471.49
      direct lattice vectors                 reciprocal lattice vectors
    -4.903116900  4.903116900  4.903116900    -0.000000000  0.101975949  0.101975949
     4.903116900 -4.903116900  4.903116900     0.101975949  0.000000000  0.101975949
     4.903116900  4.903116900 -4.903116900     0.101975949  0.101975949  0.000000000
  length of vectors
     8.492447586  8.492447586  8.492447586     0.144215770  0.144215770  0.144215770
